# Thermal conductivity of the lattice: Fe5Pd4O2F14, polymorph S6

The nominal charges in Fe5Pd4O2F14 are Fe +2, Pd +2, O -2 and F -1.

Thermal conductivity of the lattice of polymorph S6, from three-phonon and isotope scattering in the learned potential (phono3py, relaxation times, with the terms between branches)
| T (K) | Mean over directions (W/(m K)) | Share from coherence between branches |
| --- | --- | --- |
| 100 | 6.56 | 3% |
| 200 | 3.10 | 15% |
| 300 | 2.27 | 25% |
| 600 | 1.55 | 47% |
| 900 | 1.32 | 59% |

At 300 K, in W/(m K)
| Mean | Error bar | Along a | Along b | Along c | Mean with 30 nm grains |
| --- | --- | --- | --- | --- | --- |
| 2.3 | ±0.5 | 2.79 | 2.52 | 1.58 | 1.66 |

Sources of the error bar of S6, added in quadrature
| Source | Arithmetic | Change (W/(m K)) |
| --- | --- | --- |
| Mesh, carried on to an endless one | (2.272 − 1.992)/(∛(126/36) − 1) | 0.540 |
| Range of the constants | 1.892 − 1.992 | −0.100 |

Diffusivity κ/C and effusivity √(κC) of S6, from the mean conductivity and the harmonic heat capacity
| T (K) | κ (W/(m K)) | C (MJ/(m³ K)) | Diffusivity (mm²/s) | Effusivity (W √s/(m² K)) |
| --- | --- | --- | --- | --- |
| 100 | 6.56 | 1.22 | 5.36 | 2830 |
| 300 | 2.27 | 2.47 | 0.920 | 2370 |
| 600 | 1.55 | 2.81 | 0.551 | 2090 |

The modes of S6 at 300 K, with medians weighted by the heat carried as particles
| Median frequency (THz) | Speed (km/s) | Lifetime (ps) | Mean free path (nm) |
| --- | --- | --- | --- |
| 1.5 | 1.87 | 7.4 | 14 |

Anharmonicity of S6
| T (K) | Width ÷ frequency, capped at 100%, mean by heat capacity | Heat capacity in overdamped modes | Anharmonic share of the rms force |
| --- | --- | --- | --- |
| 100 | 0.6% | 0.0% | 22% |
| 300 | 2.3% | 0.0% | 26% |
| 600 | 4.7% | 0.0% | 36% |

Limits and warnings
The bar is the mean's alone, and covers the mesh and the range of the third-order constants, but those constants weren't tested against DFT for S6. It doesn't cover the harmonic supercell's size, four-phonon scattering, the shift of frequencies with temperature or defects, which may matter more.
Along the cell's longest repeat S6 conducts 1.58 W/(m K) at 300 K on the main mesh, and 0.974 on the coarser one. The main mesh is fine along that line and coarse across it, which can overstate the sound waves that run that way. So that value and the anisotropy aren't converged.
In S6 a coarser mesh changes the value at 300 K by −12%, so it isn't converged to better than that.
This is the lattice's part alone. If it is a metal, as in the DFT that relaxed it, the electrons carry heat too and scatter the phonons, and both are left out.
The potential has no spins, so magnetic order, its heat capacity and its coupling to the lattice are left out.
For Fe in S6 41% of the rms force isn't harmonic at 600 K, so that element's motion is rough from there.
No separate long-range electric term is added to the phonons, so the splitting of longitudinal from transverse optical modes is missing at Γ and rough near it.
The values are for a perfect crystal, and assume that the phase survives at each temperature.

Wall time and hardware
The test of anharmonicity, the third-order constants and phono3py's three runs, in the learned potential, for S6 (50 atoms in the cell): 3,470 s on one H100 and 20 CPU cores, both shared with up to five other calculations.
